# Ordering by a cluster expansion and Monte Carlo: Sr3Sn2Mo7O28

DFT here is VASP in r²SCAN+rVV10.

## The cells

The lattice of Sr3Sn2Mo7O28 (F1), in its primitive cell (Å, degrees and fractional coordinates), with the shared sites' fillings Mo 0.778, Sn 0.222
P1; a 7.434, b 7.447, c 10.162, α 70.2, β 88.8, γ 79.3
Mo/Sn 0.802 0.813 0.497
Mo/Sn 0.838 0.317 0.478
Mo/Sn 0.436 0.610 0.192
Mo/Sn 0.457 0.098 0.211
Mo/Sn 0.238 0.389 0.854
Mo/Sn 0.664 0.044 0.779
O 0.452 0.960 0.821
O 0.432 0.652 0.643
O 0.274 0.050 0.550
O 0.258 0.598 0.862
O 0.556 0.240 0.565
O 0.685 0.488 0.340
O 0.007 0.037 0.056
O 0.859 0.107 0.409
O 0.585 0.552 0.070
O 0.332 0.230 0.035
O 0.545 0.907 0.404
O 0.726 0.862 0.652
O 0.394 0.307 0.298
O 0.506 0.855 0.164
Mo/Sn 0.320 0.316 0.498
Mo/Sn 0.299 0.816 0.498
Mo/Sn 0.963 0.093 0.208
Sr 0.888 0.667 0.151
Sr 0.682 0.545 0.843
Sr 0.142 0.944 0.842
O 0.597 0.252 0.837
O 0.880 0.161 0.663
O 0.792 0.555 0.564
O 0.018 0.387 0.853
O 0.079 0.759 0.564
O 0.216 1.000 0.298
O 0.214 0.684 0.112
O 0.335 0.592 0.400
O 0.968 0.340 0.152
O 0.829 0.853 0.904
O 0.054 0.390 0.426
O 0.239 0.338 0.678
O 0.900 0.832 0.319
O 0.680 0.153 0.160

The last line of VASP's OSZICAR on the fine mesh, in eV for the primitive cell
F1-1, 40 atoms: 1 F= -.54888696E+03 E0= -.54888696E+03  d E =-.137788E-17
F1-2, 40 atoms: 1 F= -.54884675E+03 E0= -.54884675E+03  d E =-.665635E-32
O3, 40 atoms: 1 F= -.54797215E+03 E0= -.54797215E+03  d E =-.160710E-40
O4, 40 atoms: 1 F= -.54772828E+03 E0= -.54772828E+03  d E =-.478239E-25
O5, 40 atoms: 1 F= -.54763423E+03 E0= -.54763423E+03  d E =-.351483E-15
O6, 40 atoms: 1 F= -.54754336E+03 E0= -.54754336E+03  d E =-.322066E-19
O7, 40 atoms: 1 F= -.54751070E+03 E0= -.54751070E+03  d E =-.139711E-20
O8, 40 atoms: 1 F= -.54748016E+03 E0= -.54748016E+03  d E =-.545870E-46
O9, 40 atoms: 1 F= -.54681757E+03 E0= -.54681757E+03  d E =-.661457E-33
O10, 40 atoms: 1 F= -.54636415E+03 E0= -.54636415E+03  d E =-.316206E-41
O11, 40 atoms: 1 F= -.54623193E+03 E0= -.54623193E+03  d E =-.155083E-18
O12, 40 atoms: 1 F= -.54619453E+03 E0= -.54619453E+03  d E =-.549545E-16
O13, 40 atoms: 1 F= -.54612476E+03 E0= -.54612476E+03  d E =-.596773E-56
O14, 40 atoms: 1 F= -.54610214E+03 E0= -.54610214E+03  d E =-.134895E-64
O15, 40 atoms: 1 F= -.54593267E+03 E0= -.54593267E+03  d E =-.330492E-51
O16, 40 atoms: 1 F= -.54588375E+03 E0= -.54588375E+03  d E =-.144942E-28
O17, 40 atoms: 1 F= -.54539900E+03 E0= -.54539900E+03  d E =-.303524E-15
F1-SQS, 40 atoms: 1 F= -.54487395E+03 E0= -.54487395E+03  d E =-.123784E-12

Orderings in DFT, in meV per atom from the lowest. Those without an earlier name are named O with their rank
| Ordering | Atoms | Space group | Volume (Å³/atom) | Gap in r²SCAN+rVV10 (eV) | DFT | Predicted with it left out |
| --- | --- | --- | --- | --- | --- | --- |
| F1-1 | 40 | P1 | 12.85 | 2.805 | 0.00 | −2.51 |
| F1-2 | 40 | P1 | 12.71 | 2.566 | 1.01 | 25.24 |
| O3 | 40 | P1 | 12.76 | 2.535 | 22.87 | 50.91 |
| O4 | 40 | P1 | 12.80 | 2.524 | 28.97 | 33.83 |
| O5 | 40 | P1 | 12.78 | 1.775 | 31.32 | 36.69 |
| O6 | 40 | P1 | 12.99 | 2.397 | 33.59 | 27.75 |
| O7 | 40 | P1 | 12.76 | 2.047 | 34.41 | 6.70 |
| O8 | 40 | P1 | 12.74 | 2.092 | 35.17 | 32.53 |
| O9 | 40 | P1 | 12.66 | 1.768 | 51.73 | 43.20 |
| O10 | 40 | P1 | 12.94 | 1.338 | 63.07 | 60.79 |
| O11 | 40 | P1 | 12.93 | 1.854 | 66.38 | 79.08 |
| O12 | 40 | P1 | 13.28 | 1.290 | 67.31 | 65.79 |
| O13 | 40 | P1 | 12.97 | 1.820 | 69.05 | 77.07 |
| O14 | 40 | P1 | 13.13 | 1.413 | 69.62 | 59.24 |
| O15 | 40 | P1 | 13.01 | 1.314 | 73.86 | 72.82 |
| O16 | 40 | P1 | 12.80 | 1.119 | 75.08 | 72.07 |
| O17 | 40 | P1 | 12.87 | 1.541 | 87.20 | 79.34 |
| F1-SQS | 40 | P1 | 13.10 | 0.886 | 100.33 | 86.08 |

## The lowest new orderings as DFT relaxed them

O3: a 7.420, b 7.474, c 10.017, α 68.5, β 84.8, γ 81.1
Mo 0.789 0.797 0.489
Mo 0.831 0.300 0.478
Mo 0.445 0.640 0.202
Mo 0.474 0.133 0.209
Mo 0.112 0.364 0.885
Mo 0.668 0.027 0.788
O 0.476 0.900 0.824
O 0.418 0.647 0.632
O 0.270 0.029 0.564
O 0.218 0.568 0.869
O 0.580 0.225 0.580
O 0.695 0.481 0.340
O 0.074 0.093 0.998
O 0.873 0.111 0.400
O 0.600 0.555 0.088
O 0.372 0.245 0.047
O 0.560 0.908 0.407
O 0.741 0.852 0.646
O 0.407 0.309 0.303
O 0.527 0.865 0.168
Sn 0.318 0.314 0.519
Mo 0.288 0.823 0.502
Sn 0.991 0.096 0.197
Sr 0.910 0.645 0.147
Sr 0.576 0.537 0.855
Sr 0.147 0.928 0.826
O 0.615 0.204 0.860
O 0.888 0.147 0.666
O 0.776 0.551 0.558
O 0.903 0.467 0.819
O 0.067 0.757 0.548
O 0.244 0.001 0.298
O 0.241 0.699 0.114
O 0.345 0.599 0.402
O 0.026 0.367 0.091
O 0.831 0.851 0.904
O 0.053 0.385 0.433
O 0.223 0.292 0.728
O 0.912 0.832 0.306
O 0.704 0.162 0.155
Energy 22.87 meV per atom.

O4: a 7.378, b 7.403, c 9.998, α 73.5, β 85.9, γ 78.0
Sn 0.796 0.838 0.496
Mo 0.830 0.347 0.479
Mo 0.464 0.591 0.184
Sn 0.454 0.084 0.225
Mo 0.272 0.341 0.862
Mo 0.648 0.050 0.779
O 0.421 0.010 0.829
O 0.417 0.708 0.649
O 0.256 0.080 0.556
O 0.153 0.570 0.864
O 0.553 0.237 0.558
O 0.689 0.492 0.333
O 0.053 0.976 0.071
O 0.848 0.120 0.421
O 0.622 0.535 0.056
O 0.343 0.238 0.039
O 0.533 0.909 0.417
O 0.721 0.856 0.690
O 0.406 0.328 0.301
O 0.507 0.827 0.167
Mo 0.320 0.306 0.501
Mo 0.297 0.797 0.495
Mo 0.958 0.078 0.201
Sr 0.915 0.653 0.150
Sr 0.778 0.477 0.825
Sr 0.128 0.924 0.802
O 0.534 0.311 0.803
O 0.849 0.184 0.673
O 0.789 0.550 0.570
O 0.081 0.238 0.857
O 0.070 0.799 0.572
O 0.211 0.006 0.312
O 0.253 0.638 0.105
O 0.336 0.609 0.404
O 0.986 0.318 0.145
O 0.785 0.930 0.924
O 0.046 0.398 0.409
O 0.234 0.402 0.641
O 0.924 0.820 0.320
O 0.708 0.129 0.158
Energy 28.97 meV per atom.

O5: a 7.482, b 7.504, c 10.035, α 67.2, β 89.4, γ 80.3
Mo 0.827 0.784 0.507
Mo 0.830 0.299 0.476
Mo 0.434 0.638 0.197
Mo 0.458 0.124 0.208
Mo 0.247 0.423 0.835
Mo 0.671 0.046 0.781
O 0.489 0.921 0.824
O 0.412 0.566 0.676
O 0.267 0.018 0.568
O 0.298 0.605 0.889
O 0.585 0.225 0.573
O 0.678 0.487 0.335
O 0.991 0.053 0.042
O 0.861 0.108 0.406
O 0.575 0.568 0.079
O 0.326 0.220 0.027
O 0.539 0.919 0.393
O 0.730 0.855 0.643
O 0.382 0.310 0.282
O 0.502 0.867 0.163
Sn 0.315 0.293 0.509
Sn 0.317 0.796 0.499
Mo 0.971 0.096 0.197
Sr 0.891 0.670 0.152
Sr 0.667 0.551 0.846
Sr 0.158 0.947 0.832
O 0.631 0.215 0.862
O 0.894 0.157 0.668
O 0.774 0.550 0.562
O 0.016 0.466 0.839
O 0.063 0.734 0.561
O 0.203 0.004 0.289
O 0.217 0.703 0.111
O 0.340 0.586 0.397
O 0.953 0.349 0.137
O 0.846 0.847 0.893
O 0.039 0.394 0.422
O 0.248 0.284 0.709
O 0.878 0.853 0.306
O 0.668 0.175 0.151
Energy 31.32 meV per atom.

O6: a 7.405, b 7.551, c 10.045, α 71.4, β 90.6, γ 78.2
Mo 0.793 0.815 0.492
Sn 0.813 0.302 0.499
Mo 0.477 0.608 0.184
Sn 0.430 0.090 0.209
Mo 0.229 0.398 0.844
Mo 0.671 0.046 0.789
O 0.483 0.931 0.809
O 0.450 0.663 0.607
O 0.275 0.042 0.563
O 0.311 0.597 0.848
O 0.551 0.239 0.574
O 0.674 0.494 0.325
O 0.006 0.010 0.072
O 0.857 0.091 0.411
O 0.606 0.557 0.053
O 0.300 0.205 0.011
O 0.556 0.910 0.403
O 0.746 0.871 0.649
O 0.387 0.302 0.307
O 0.506 0.847 0.152
Mo 0.310 0.341 0.476
Mo 0.276 0.845 0.504
Mo 0.916 0.099 0.203
Sr 0.921 0.645 0.161
Sr 0.661 0.566 0.813
Sr 0.158 0.934 0.855
O 0.590 0.240 0.849
O 0.888 0.146 0.697
O 0.800 0.564 0.558
O 0.995 0.463 0.857
O 0.079 0.759 0.570
O 0.214 0.982 0.305
O 0.246 0.645 0.115
O 0.320 0.583 0.404
O 0.981 0.316 0.167
O 0.835 0.861 0.915
O 0.061 0.375 0.437
O 0.245 0.334 0.684
O 0.904 0.825 0.322
O 0.669 0.165 0.148
Energy 33.59 meV per atom.

O7: a 7.490, b 7.384, c 9.923, α 71.9, β 88.4, γ 78.2
Sn 0.812 0.837 0.493
Mo 0.820 0.337 0.493
Mo 0.440 0.615 0.190
Mo 0.471 0.102 0.214
Mo 0.250 0.384 0.862
Mo 0.636 0.039 0.781
O 0.448 0.934 0.833
O 0.461 0.650 0.616
O 0.282 0.029 0.554
O 0.333 0.589 0.849
O 0.569 0.238 0.570
O 0.671 0.488 0.338
O 0.025 0.027 0.048
O 0.863 0.111 0.408
O 0.590 0.539 0.072
O 0.322 0.212 0.043
O 0.544 0.917 0.389
O 0.722 0.855 0.673
O 0.399 0.307 0.287
O 0.493 0.850 0.159
Sn 0.309 0.320 0.496
Mo 0.299 0.810 0.499
Mo 0.986 0.077 0.208
Sr 0.891 0.654 0.150
Sr 0.688 0.532 0.826
Sr 0.125 0.920 0.820
O 0.557 0.254 0.836
O 0.873 0.164 0.672
O 0.803 0.545 0.566
O 0.022 0.470 0.885
O 0.093 0.750 0.579
O 0.218 0.004 0.295
O 0.228 0.659 0.104
O 0.322 0.610 0.389
O 0.948 0.327 0.155
O 0.806 0.889 0.913
O 0.045 0.379 0.421
O 0.228 0.313 0.703
O 0.916 0.831 0.307
O 0.680 0.137 0.150
Energy 34.41 meV per atom.

O8: a 7.543, b 7.424, c 10.117, α 66.0, β 91.4, γ 81.3
Mo 0.850 0.781 0.513
Sn 0.812 0.302 0.486
Mo 0.453 0.637 0.186
Mo 0.466 0.124 0.208
Mo 0.230 0.475 0.832
Mo 0.669 0.028 0.782
O 0.469 0.930 0.803
O 0.412 0.588 0.708
O 0.289 0.040 0.543
O 0.161 0.667 0.878
O 0.567 0.222 0.563
O 0.676 0.507 0.306
O 0.974 0.035 0.066
O 0.872 0.089 0.403
O 0.536 0.591 0.043
O 0.337 0.275 0.008
O 0.544 0.911 0.391
O 0.737 0.838 0.645
O 0.394 0.308 0.278
O 0.486 0.891 0.143
Mo 0.298 0.298 0.508
Sn 0.332 0.785 0.499
Mo 0.972 0.098 0.214
Sr 0.912 0.666 0.161
Sr 0.716 0.509 0.866
Sr 0.150 0.003 0.865
O 0.638 0.199 0.860
O 0.896 0.118 0.686
O 0.787 0.543 0.558
O 0.029 0.388 0.824
O 0.088 0.715 0.585
O 0.210 0.005 0.291
O 0.221 0.688 0.133
O 0.354 0.576 0.410
O 0.949 0.357 0.125
O 0.819 0.813 0.909
O 0.065 0.391 0.418
O 0.262 0.304 0.675
O 0.885 0.835 0.318
O 0.672 0.178 0.155
Energy 35.17 meV per atom.

O9: a 7.499, b 7.325, c 10.032, α 69.2, β 87.9, γ 79.5
Sn 0.813 0.840 0.500
Mo 0.832 0.348 0.484
Mo 0.451 0.629 0.185
Mo 0.468 0.120 0.211
Mo 0.281 0.391 0.838
Mo 0.642 0.018 0.787
O 0.454 0.913 0.847
O 0.389 0.622 0.715
O 0.280 0.069 0.554
O 0.087 0.545 0.867
O 0.553 0.248 0.564
O 0.682 0.514 0.332
O 0.018 0.011 0.066
O 0.843 0.136 0.401
O 0.605 0.567 0.067
O 0.356 0.286 0.043
O 0.537 0.912 0.405
O 0.698 0.848 0.678
O 0.412 0.320 0.296
O 0.478 0.883 0.154
Mo 0.325 0.318 0.497
Sn 0.308 0.799 0.504
Mo 0.985 0.088 0.209
Sr 0.920 0.659 0.157
Sr 0.750 0.486 0.844
Sr 0.132 0.898 0.798
O 0.554 0.249 0.828
O 0.865 0.157 0.664
O 0.793 0.541 0.574
O 0.185 0.187 0.857
O 0.064 0.796 0.583
O 0.214 0.032 0.296
O 0.246 0.661 0.097
O 0.337 0.607 0.386
O 0.945 0.346 0.123
O 0.811 0.881 0.918
O 0.046 0.400 0.409
O 0.231 0.405 0.631
O 0.913 0.836 0.316
O 0.686 0.142 0.161
Energy 51.73 meV per atom.

O10: a 7.447, b 7.457, c 10.020, α 71.6, β 89.9, γ 79.2
Mo 0.796 0.804 0.495
Mo 0.827 0.302 0.484
Sn 0.421 0.589 0.195
Mo 0.471 0.088 0.202
Mo 0.227 0.392 0.857
Mo 0.659 0.067 0.779
O 0.476 0.945 0.801
O 0.454 0.644 0.616
O 0.276 0.021 0.548
O 0.309 0.599 0.838
O 0.577 0.236 0.574
O 0.678 0.479 0.348
O 0.002 0.057 0.043
O 0.864 0.101 0.417
O 0.609 0.559 0.067
O 0.321 0.223 0.035
O 0.562 0.909 0.404
O 0.754 0.868 0.649
O 0.387 0.285 0.295
O 0.505 0.864 0.168
Sn 0.316 0.305 0.495
Mo 0.291 0.803 0.496
Mo 0.979 0.083 0.206
Sr 0.878 0.660 0.148
Sr 0.658 0.578 0.835
Sr 0.149 0.922 0.846
O 0.589 0.252 0.852
O 0.883 0.169 0.677
O 0.795 0.560 0.565
O 0.997 0.459 0.874
O 0.082 0.742 0.563
O 0.219 0.985 0.292
O 0.190 0.687 0.085
O 0.320 0.596 0.392
O 0.974 0.322 0.175
O 0.825 0.883 0.899
O 0.042 0.380 0.438
O 0.241 0.307 0.706
O 0.903 0.837 0.317
O 0.684 0.147 0.165
Energy 63.07 meV per atom.

O11: a 7.331, b 7.387, c 10.183, α 74.2, β 88.2, γ 77.3
Mo 0.850 0.812 0.499
Sn 0.804 0.322 0.485
Mo 0.464 0.600 0.188
Mo 0.463 0.097 0.219
Mo 0.284 0.322 0.869
Sn 0.648 0.071 0.767
O 0.385 0.060 0.826
O 0.455 0.680 0.649
O 0.288 0.056 0.562
O 0.216 0.568 0.855
O 0.543 0.260 0.557
O 0.675 0.504 0.313
O 0.031 0.971 0.084
O 0.844 0.097 0.398
O 0.586 0.552 0.048
O 0.330 0.231 0.064
O 0.544 0.893 0.401
O 0.717 0.886 0.634
O 0.420 0.285 0.305
O 0.471 0.851 0.161
Mo 0.291 0.371 0.493
Mo 0.337 0.842 0.510
Mo 0.979 0.075 0.217
Sr 0.891 0.666 0.135
Sr 0.759 0.530 0.824
Sr 0.116 0.928 0.830
O 0.552 0.311 0.838
O 0.873 0.175 0.678
O 0.811 0.571 0.553
O 0.063 0.262 0.876
O 0.086 0.789 0.563
O 0.209 0.013 0.309
O 0.235 0.605 0.144
O 0.329 0.609 0.407
O 0.946 0.319 0.138
O 0.804 0.839 0.895
O 0.069 0.371 0.416
O 0.222 0.400 0.651
O 0.910 0.810 0.321
O 0.687 0.104 0.163
Energy 66.38 meV per atom.

O12: a 7.349, b 7.445, c 10.469, α 71.5, β 88.9, γ 78.2
Mo 0.803 0.797 0.495
Mo 0.838 0.309 0.475
Mo 0.436 0.590 0.197
Sn 0.450 0.085 0.227
Mo 0.286 0.351 0.869
Sn 0.656 0.052 0.766
O 0.448 0.925 0.816
O 0.443 0.674 0.624
O 0.276 0.062 0.554
O 0.249 0.594 0.849
O 0.559 0.245 0.555
O 0.683 0.491 0.346
O 0.038 0.001 0.078
O 0.853 0.113 0.408
O 0.590 0.529 0.081
O 0.331 0.239 0.047
O 0.556 0.900 0.413
O 0.745 0.869 0.641
O 0.404 0.318 0.302
O 0.492 0.826 0.178
Mo 0.319 0.350 0.496
Mo 0.290 0.851 0.506
Mo 0.950 0.094 0.202
Sr 0.871 0.682 0.143
Sr 0.652 0.596 0.833
Sr 0.129 0.938 0.847
O 0.538 0.288 0.823
O 0.874 0.175 0.658
O 0.804 0.553 0.565
O 0.074 0.287 0.853
O 0.075 0.781 0.556
O 0.210 0.001 0.312
O 0.221 0.651 0.113
O 0.327 0.597 0.399
O 0.972 0.334 0.153
O 0.830 0.846 0.904
O 0.053 0.382 0.422
O 0.249 0.382 0.646
O 0.911 0.821 0.331
O 0.703 0.124 0.161
Energy 67.31 meV per atom.

O13: a 7.451, b 7.283, c 10.222, α 73.5, β 87.0, γ 77.3
Sn 0.800 0.847 0.492
Mo 0.834 0.349 0.480
Mo 0.454 0.593 0.193
Mo 0.472 0.092 0.220
Mo 0.288 0.311 0.874
Sn 0.649 0.053 0.774
O 0.386 0.048 0.836
O 0.439 0.675 0.630
O 0.285 0.068 0.554
O 0.245 0.561 0.858
O 0.549 0.267 0.551
O 0.683 0.499 0.334
O 0.039 0.978 0.077
O 0.845 0.125 0.400
O 0.597 0.531 0.066
O 0.333 0.218 0.065
O 0.537 0.906 0.395
O 0.684 0.861 0.664
O 0.420 0.299 0.299
O 0.487 0.840 0.167
Mo 0.315 0.352 0.500
Mo 0.300 0.842 0.507
Mo 0.987 0.068 0.217
Sr 0.891 0.666 0.143
Sr 0.753 0.528 0.828
Sr 0.116 0.924 0.825
O 0.555 0.306 0.826
O 0.869 0.168 0.652
O 0.804 0.550 0.563
O 0.063 0.273 0.866
O 0.078 0.797 0.566
O 0.214 0.012 0.306
O 0.238 0.623 0.127
O 0.324 0.604 0.399
O 0.948 0.321 0.144
O 0.816 0.844 0.908
O 0.057 0.380 0.413
O 0.230 0.396 0.650
O 0.917 0.821 0.317
O 0.689 0.111 0.158
Energy 69.05 meV per atom.

O14: a 7.386, b 7.384, c 10.487, α 69.1, β 85.7, γ 79.4
Mo 0.790 0.794 0.492
Mo 0.837 0.295 0.475
Mo 0.454 0.626 0.209
Mo 0.475 0.127 0.211
Sn 0.096 0.507 0.770
Mo 0.664 0.044 0.773
O 0.479 0.912 0.803
O 0.438 0.635 0.631
O 0.279 0.020 0.552
O 0.222 0.644 0.849
O 0.586 0.225 0.568
O 0.696 0.480 0.338
O 0.043 0.018 0.069
O 0.871 0.092 0.410
O 0.610 0.557 0.093
O 0.370 0.258 0.059
O 0.559 0.896 0.410
O 0.753 0.838 0.647
O 0.414 0.304 0.306
O 0.513 0.867 0.175
Sn 0.323 0.313 0.504
Mo 0.305 0.806 0.503
Mo 0.997 0.080 0.213
Sr 0.905 0.673 0.139
Sr 0.576 0.540 0.864
Sr 0.141 0.988 0.832
O 0.579 0.225 0.838
O 0.891 0.147 0.656
O 0.792 0.543 0.552
O 0.892 0.389 0.854
O 0.081 0.728 0.563
O 0.231 0.004 0.301
O 0.247 0.666 0.131
O 0.349 0.606 0.399
O 0.989 0.330 0.159
O 0.829 0.878 0.895
O 0.057 0.376 0.424
O 0.225 0.313 0.686
O 0.921 0.821 0.322
O 0.709 0.143 0.172
Energy 69.62 meV per atom.

O15: a 7.607, b 7.444, c 10.276, α 64.9, β 89.8, γ 81.5
Mo 0.838 0.769 0.515
Mo 0.846 0.301 0.470
Mo 0.449 0.640 0.193
Mo 0.459 0.121 0.220
Mo 0.242 0.479 0.848
Mo 0.656 0.013 0.776
O 0.458 0.916 0.812
O 0.398 0.589 0.705
O 0.275 0.040 0.540
O 0.163 0.674 0.887
O 0.568 0.210 0.555
O 0.686 0.490 0.332
O 0.953 0.046 0.036
O 0.869 0.106 0.409
O 0.556 0.581 0.064
O 0.347 0.274 0.020
O 0.543 0.907 0.403
O 0.732 0.832 0.649
O 0.392 0.314 0.286
O 0.511 0.878 0.159
Mo 0.330 0.281 0.510
Sn 0.315 0.785 0.495
Sn 0.971 0.109 0.199
Sr 0.904 0.686 0.150
Sr 0.746 0.461 0.897
Sr 0.130 0.017 0.858
O 0.627 0.201 0.836
O 0.883 0.141 0.661
O 0.785 0.529 0.566
O 0.052 0.394 0.820
O 0.072 0.727 0.576
O 0.226 0.997 0.290
O 0.228 0.708 0.128
O 0.352 0.571 0.408
O 0.951 0.395 0.107
O 0.815 0.818 0.897
O 0.049 0.394 0.416
O 0.262 0.298 0.663
O 0.885 0.839 0.325
O 0.664 0.178 0.164
Energy 73.86 meV per atom.

O16: a 7.481, b 7.472, c 10.146, α 66.3, β 91.1, γ 81.7
Mo 0.832 0.771 0.515
Mo 0.846 0.300 0.474
Sn 0.430 0.600 0.195
Mo 0.465 0.109 0.202
Mo 0.231 0.473 0.827
Mo 0.667 0.030 0.779
O 0.475 0.918 0.811
O 0.410 0.591 0.700
O 0.274 0.037 0.544
O 0.150 0.671 0.860
O 0.574 0.209 0.559
O 0.685 0.487 0.340
O 0.957 0.057 0.054
O 0.874 0.103 0.411
O 0.606 0.583 0.064
O 0.345 0.294 0.008
O 0.545 0.906 0.406
O 0.745 0.837 0.653
O 0.379 0.298 0.294
O 0.488 0.903 0.155
Mo 0.330 0.277 0.508
Sn 0.324 0.781 0.493
Mo 0.968 0.100 0.207
Sr 0.890 0.675 0.154
Sr 0.712 0.512 0.873
Sr 0.151 0.994 0.866
O 0.630 0.210 0.847
O 0.890 0.150 0.666
O 0.779 0.535 0.570
O 0.033 0.375 0.824
O 0.078 0.714 0.574
O 0.205 0.998 0.289
O 0.193 0.725 0.102
O 0.347 0.568 0.407
O 0.970 0.352 0.137
O 0.838 0.846 0.898
O 0.048 0.395 0.419
O 0.269 0.304 0.665
O 0.880 0.843 0.321
O 0.676 0.179 0.171
Energy 75.08 meV per atom.

O17: a 7.404, b 7.488, c 9.979, α 72.8, β 87.7, γ 77.1
Sn 0.808 0.835 0.498
Mo 0.828 0.344 0.484
Sn 0.461 0.571 0.173
Mo 0.471 0.073 0.209
Mo 0.266 0.338 0.852
Mo 0.645 0.048 0.776
O 0.426 0.003 0.828
O 0.441 0.693 0.661
O 0.262 0.068 0.568
O 0.145 0.563 0.850
O 0.545 0.242 0.555
O 0.683 0.489 0.332
O 0.030 0.992 0.075
O 0.855 0.116 0.421
O 0.646 0.567 0.031
O 0.340 0.231 0.046
O 0.537 0.915 0.414
O 0.732 0.857 0.688
O 0.392 0.300 0.297
O 0.505 0.855 0.167
Mo 0.318 0.360 0.479
Mo 0.307 0.853 0.521
Mo 0.985 0.069 0.220
Sr 0.907 0.650 0.149
Sr 0.759 0.483 0.830
Sr 0.138 0.896 0.847
O 0.529 0.301 0.809
O 0.845 0.184 0.672
O 0.797 0.550 0.565
O 0.080 0.229 0.859
O 0.089 0.786 0.564
O 0.221 0.002 0.309
O 0.223 0.658 0.078
O 0.335 0.600 0.395
O 0.967 0.314 0.153
O 0.787 0.937 0.924
O 0.049 0.385 0.415
O 0.235 0.396 0.642
O 0.914 0.825 0.316
O 0.686 0.131 0.174
Energy 87.20 meV per atom.

## Every temperature

Canonical Monte Carlo (mchammer), cooling 16 boxes of 6×6×4 cells with 1296 shared sites, for about 366 kept sweeps at each temperature. Energies are from the lowest ordering in DFT, and ± is the standard error over the boxes. Vibrations are left out. The random limit has 72.76 meV per atom (its height over the lowest ordering's fitted energy varies by ± 9.14 over refits), and an entropy of 0.1192 k per atom, from which the rest is integrated. Its error grows on cooling, and can take it below zero
| T (K) | Energy (meV/atom) | Heat capacity (k per shared site) | Entropy (k/atom) | Free energy (meV/atom) |
| --- | --- | --- | --- | --- |
| 40000 | 62.84 ± 0.05 | 0.013 ± 0.000 | 0.1177 | −343.02 |
| 16000 | 47.85 ± 0.05 | 0.078 ± 0.003 | 0.1101 | −104.00 |
| 9000 | 31.58 ± 0.02 | 0.178 ± 0.004 | 0.0937 | −41.12 |
| 7563 | 26.00 ± 0.03 | 0.226 ± 0.003 | 0.0859 | −29.96 |
| 7272 | 24.76 ± 0.02 | 0.232 ± 0.002 | 0.0839 | −27.83 |
| 6981 | 23.44 ± 0.02 | 0.237 ± 0.003 | 0.0818 | −25.75 |
| 6691 | 22.05 ± 0.02 | 0.249 ± 0.003 | 0.0794 | −23.74 |
| 6400 | 20.66 ± 0.02 | 0.255 ± 0.002 | 0.0770 | −21.78 |
| 6000 | 18.60 ± 0.02 | 0.263 ± 0.003 | 0.0731 | −19.19 |
| 5818 | 17.65 ± 0.02 | 0.272 ± 0.003 | 0.0712 | −18.06 |
| 5527 | 16.10 ± 0.02 | 0.278 ± 0.004 | 0.0680 | −16.31 |
| 5236 | 14.54 ± 0.02 | 0.280 ± 0.005 | 0.0647 | −14.64 |
| 4945 | 12.94 ± 0.02 | 0.277 ± 0.004 | 0.0610 | −13.07 |
| 4654 | 11.32 ± 0.02 | 0.269 ± 0.004 | 0.0571 | −11.58 |
| 4000 | 7.96 ± 0.02 | 0.254 ± 0.005 | 0.0480 | −8.60 |
| 3000 | 3.63 ± 0.02 | 0.192 ± 0.008 | 0.0334 | −5.00 |
| 2400 | 1.64 ± 0.02 | 0.134 ± 0.005 | 0.0247 | −3.47 |
| 2000 | 0.52 ± 0.02 | 0.124 ± 0.004 | 0.0188 | −2.72 |
| 1700 | −0.22 ± 0.01 | 0.114 ± 0.006 | 0.0141 | −2.29 |
| 1450 | −0.76 ± 0.02 | 0.098 ± 0.006 | 0.0101 | −2.02 |
| 1200 | −1.23 ± 0.01 | 0.070 ± 0.005 | 0.0060 | −1.85 |
| 1050 | −1.45 ± 0.02 | 0.053 ± 0.006 | 0.0037 | −1.78 |
| 900 | −1.60 ± 0.01 | 0.023 ± 0.003 | 0.0018 | −1.74 |
| 780 | −1.69 ± 0.01 | 0.007 ± 0.003 | 0.0006 | −1.73 |
| 680 | −1.72 ± 0.01 | 0.005 ± 0.002 | 0.0001 | −1.73 |
| 600 | −1.73 ± 0.01 | 0.002 ± 0.002 | −0.0001 | −1.73 |
| 520 | −1.74 ± 0.00 | 0.000 ± 0.000 | −0.0003 | −1.73 |
| 450 | −1.74 ± 0.00 | 0.000 ± 0.000 | −0.0003 | −1.73 |
| 390 | −1.74 ± 0.00 | 0.000 ± 0.000 | −0.0003 | −1.73 |
| 340 | −1.74 ± 0.00 | 0.000 ± 0.000 | −0.0003 | −1.73 |
| 300 | −1.74 ± 0.00 | 0.000 ± 0.000 | −0.0003 | −1.74 |
| 260 | −1.74 ± 0.00 | 0.000 ± 0.000 | −0.0003 | −1.74 |
| 225 | −1.74 ± 0.00 | 0.000 ± 0.000 | −0.0003 | −1.74 |
| 195 | −1.74 ± 0.00 | 0.000 ± 0.000 | −0.0003 | −1.74 |
| 170 | −1.74 ± 0.00 | 0.000 ± 0.000 | −0.0003 | −1.74 |
| 145 | −1.74 ± 0.00 | 0.000 ± 0.000 | −0.0003 | −1.74 |
| 125 | −1.74 ± 0.00 | 0.000 ± 0.000 | −0.0003 | −1.74 |
| 105 | −1.74 ± 0.00 | 0.000 ± 0.000 | −0.0003 | −1.74 |
| 90 | −1.74 ± 0.00 | 0.000 ± 0.000 | −0.0003 | −1.74 |
| 75 | −1.74 ± 0.00 | 0.000 ± 0.000 | −0.0003 | −1.74 |
| 62 | −1.74 ± 0.00 | 0.000 ± 0.000 | −0.0003 | −1.74 |
| 50 | −1.74 ± 0.00 | 0.000 ± 0.000 | −0.0003 | −1.74 |
| 40 | −1.74 ± 0.00 | 0.000 ± 0.000 | −0.0003 | −1.74 |

Order of Mo/Sn in those boxes. α is the Warren–Cowley parameter of a shell, with its number of neighbours: negative where unlike neighbours are commoner than by chance. The strongest wave's share of the occupations' variance, and the correlation beyond a quarter of the box along each axis (a root mean square), are near 0 without long-range order. Both leave out the order that comes from each element's preference for kinds of site, which the next table has, so they are also 0 in a crystal that is fully ordered in that way
| T (K) | α at 3.35 Å (0.889) | α at 3.77 Å (5.33) | α at 4.23 Å (0.222) | α at 4.78 Å (3.11) | α at 5.10 Å (0.444) | Strongest wave | Far along a | Far along b | Far along c |
| --- | --- | --- | --- | --- | --- | --- | --- | --- | --- |
| 40000 | −0.032 | −0.056 | 0.176 | 0.010 | 0.105 | 0.027 | 0.03 | 0.03 | 0.03 |
| 16000 | −0.100 | −0.143 | 0.469 | 0.037 | 0.272 | 0.027 | 0.03 | 0.03 | 0.03 |
| 9000 | −0.195 | −0.246 | 0.765 | 0.069 | 0.493 | 0.025 | 0.03 | 0.03 | 0.03 |
| 7563 | −0.237 | −0.281 | 0.845 | 0.076 | 0.578 | 0.024 | 0.03 | 0.03 | 0.03 |
| 7272 | −0.245 | −0.289 | 0.861 | 0.077 | 0.597 | 0.023 | 0.03 | 0.03 | 0.03 |
| 6981 | −0.257 | −0.298 | 0.879 | 0.079 | 0.620 | 0.023 | 0.03 | 0.03 | 0.03 |
| 6691 | −0.267 | −0.306 | 0.893 | 0.079 | 0.644 | 0.022 | 0.03 | 0.03 | 0.03 |
| 6400 | −0.280 | −0.315 | 0.908 | 0.081 | 0.667 | 0.022 | 0.03 | 0.03 | 0.03 |
| 6000 | −0.298 | −0.328 | 0.929 | 0.081 | 0.704 | 0.021 | 0.02 | 0.03 | 0.02 |
| 5818 | −0.307 | −0.333 | 0.936 | 0.082 | 0.719 | 0.020 | 0.02 | 0.02 | 0.02 |
| 5527 | −0.322 | −0.344 | 0.949 | 0.082 | 0.749 | 0.020 | 0.02 | 0.02 | 0.02 |
| 5236 | −0.337 | −0.354 | 0.959 | 0.082 | 0.775 | 0.019 | 0.02 | 0.02 | 0.02 |
| 4945 | −0.352 | −0.364 | 0.969 | 0.082 | 0.804 | 0.018 | 0.02 | 0.02 | 0.02 |
| 4654 | −0.367 | −0.374 | 0.977 | 0.081 | 0.833 | 0.017 | 0.02 | 0.02 | 0.02 |
| 4000 | −0.399 | −0.396 | 0.991 | 0.077 | 0.891 | 0.015 | 0.02 | 0.02 | 0.02 |
| 3000 | −0.432 | −0.423 | 0.999 | 0.057 | 0.962 | 0.011 | 0.01 | 0.01 | 0.01 |
| 2400 | −0.442 | −0.433 | 1.000 | 0.035 | 0.986 | 0.009 | 0.01 | 0.01 | 0.01 |
| 2000 | −0.445 | −0.438 | 1.000 | 0.016 | 0.995 | 0.006 | 0.01 | 0.01 | 0.01 |
| 1700 | −0.446 | −0.440 | 1.000 | 0.001 | 0.998 | 0.005 | 0.01 | 0.01 | 0.01 |
| 1450 | −0.446 | −0.442 | 1.000 | −0.011 | 0.999 | 0.003 | 0.00 | 0.00 | 0.00 |
| 1200 | −0.446 | −0.444 | 1.000 | −0.021 | 1.000 | 0.001 | 0.00 | 0.00 | 0.00 |
| 1050 | −0.446 | −0.445 | 1.000 | −0.026 | 1.000 | 0.001 | 0.00 | 0.00 | 0.00 |
| 900 | −0.446 | −0.446 | 1.000 | −0.030 | 1.000 | 0.000 | 0.00 | 0.00 | 0.00 |
| 780 | −0.446 | −0.446 | 1.000 | −0.032 | 1.000 | 0.000 | 0.00 | 0.00 | 0.00 |
| 680 | −0.446 | −0.446 | 1.000 | −0.033 | 1.000 | 0.000 | 0.00 | 0.00 | 0.00 |
| 600 | −0.446 | −0.446 | 1.000 | −0.033 | 1.000 | 0.000 | 0.00 | 0.00 | 0.00 |
| 520 | −0.446 | −0.446 | 1.000 | −0.033 | 1.000 | 0.000 | 0.00 | 0.00 | 0.00 |
| 450 | −0.446 | −0.446 | 1.000 | −0.033 | 1.000 | 0.000 | 0.00 | 0.00 | 0.00 |
| 390 | −0.446 | −0.446 | 1.000 | −0.033 | 1.000 | 0.000 | 0.00 | 0.00 | 0.00 |
| 340 | −0.446 | −0.446 | 1.000 | −0.033 | 1.000 | 0.000 | 0.00 | 0.00 | 0.00 |
| 300 | −0.446 | −0.446 | 1.000 | −0.033 | 1.000 | 0.000 | 0.00 | 0.00 | 0.00 |
| 260 | −0.446 | −0.446 | 1.000 | −0.033 | 1.000 | 0.000 | 0.00 | 0.00 | 0.00 |
| 225 | −0.446 | −0.446 | 1.000 | −0.033 | 1.000 | 0.000 | 0.00 | 0.00 | 0.00 |
| 195 | −0.446 | −0.446 | 1.000 | −0.033 | 1.000 | 0.000 | 0.00 | 0.00 | 0.00 |
| 170 | −0.446 | −0.446 | 1.000 | −0.033 | 1.000 | 0.000 | 0.00 | 0.00 | 0.00 |
| 145 | −0.446 | −0.446 | 1.000 | −0.033 | 1.000 | 0.000 | 0.00 | 0.00 | 0.00 |
| 125 | −0.446 | −0.446 | 1.000 | −0.033 | 1.000 | 0.000 | 0.00 | 0.00 | 0.00 |
| 105 | −0.446 | −0.446 | 1.000 | −0.033 | 1.000 | 0.000 | 0.00 | 0.00 | 0.00 |
| 90 | −0.446 | −0.446 | 1.000 | −0.033 | 1.000 | 0.000 | 0.00 | 0.00 | 0.00 |
| 75 | −0.446 | −0.446 | 1.000 | −0.033 | 1.000 | 0.000 | 0.00 | 0.00 | 0.00 |
| 62 | −0.446 | −0.446 | 1.000 | −0.033 | 1.000 | 0.000 | 0.00 | 0.00 | 0.00 |
| 50 | −0.446 | −0.446 | 1.000 | −0.033 | 1.000 | 0.000 | 0.00 | 0.00 | 0.00 |
| 40 | −0.446 | −0.446 | 1.000 | −0.033 | 1.000 | 0.000 | 0.00 | 0.00 | 0.00 |

The three sizes side by side, as 4×4×2 / 4×4×4 / 6×6×4 cells, with about 2667 / 2191 / 366 kept sweeps at each temperature. A larger box whose energy stays above a smaller one's may have fallen out of equilibrium, and its entropy is then too high
| T (K) | Energy (meV/atom) | Heat capacity (k per shared site) | Strongest wave of Mo/Sn |
| --- | --- | --- | --- |
| 40000 | 62.70 / 62.80 / 62.84 | 0.01 / 0.01 / 0.01 | 0.10 / 0.06 / 0.03 |
| 16000 | 47.77 / 47.74 / 47.85 | 0.08 / 0.08 / 0.08 | 0.10 / 0.05 / 0.03 |
| 9000 | 31.45 / 31.59 / 31.58 | 0.18 / 0.18 / 0.18 | 0.09 / 0.05 / 0.03 |
| 7563 | 25.89 / 25.97 / 26.00 | 0.22 / 0.22 / 0.23 | 0.08 / 0.05 / 0.02 |
| 7272 | 24.63 / 24.71 / 24.76 | 0.22 / 0.23 / 0.23 | 0.08 / 0.05 / 0.02 |
| 6981 | 23.31 / 23.42 / 23.44 | 0.23 / 0.24 / 0.24 | 0.08 / 0.05 / 0.02 |
| 6691 | 21.95 / 22.02 / 22.05 | 0.25 / 0.25 / 0.25 | 0.08 / 0.04 / 0.02 |
| 6400 | 20.54 / 20.58 / 20.66 | 0.26 / 0.26 / 0.26 | 0.08 / 0.04 / 0.02 |
| 6000 | 18.45 / 18.59 / 18.60 | 0.27 / 0.26 / 0.26 | 0.07 / 0.04 / 0.02 |
| 5818 | 17.52 / 17.58 / 17.65 | 0.27 / 0.27 / 0.27 | 0.07 / 0.04 / 0.02 |
| 5527 | 15.93 / 16.05 / 16.10 | 0.28 / 0.28 / 0.28 | 0.07 / 0.04 / 0.02 |
| 5236 | 14.36 / 14.47 / 14.54 | 0.28 / 0.28 / 0.28 | 0.06 / 0.04 / 0.02 |
| 4945 | 12.77 / 12.89 / 12.94 | 0.28 / 0.28 / 0.28 | 0.06 / 0.04 / 0.02 |
| 4654 | 11.22 / 11.34 / 11.32 | 0.28 / 0.28 / 0.27 | 0.06 / 0.03 / 0.02 |
| 4000 | 7.79 / 7.90 / 7.96 | 0.27 / 0.25 / 0.25 | 0.05 / 0.03 / 0.01 |
| 3000 | 3.48 / 3.56 / 3.63 | 0.19 / 0.18 / 0.19 | 0.04 / 0.02 / 0.01 |
| 2400 | 1.60 / 1.60 / 1.64 | 0.15 / 0.15 / 0.13 | 0.03 / 0.02 / 0.01 |
| 2000 | 0.45 / 0.50 / 0.52 | 0.14 / 0.13 / 0.12 | 0.02 / 0.01 / 0.01 |
| 1700 | −0.29 / −0.23 / −0.22 | 0.12 / 0.12 / 0.11 | 0.01 / 0.01 / 0.00 |
| 1450 | −0.90 / −0.82 / −0.76 | 0.11 / 0.10 / 0.10 | 0.01 / 0.00 / 0.00 |
| 1200 | −1.37 / −1.25 / −1.23 | 0.09 / 0.09 / 0.07 | 0.00 / 0.00 / 0.00 |
| 1050 | −1.56 / −1.49 / −1.45 | 0.06 / 0.07 / 0.05 | 0.00 / 0.00 / 0.00 |
| 900 | −1.69 / −1.67 / −1.60 | 0.02 / 0.03 / 0.02 | 0.00 / 0.00 / 0.00 |
| 780 | −1.72 / −1.72 / −1.69 | 0.02 / 0.01 / 0.01 | 0.00 / 0.00 / 0.00 |
| 680 | −1.74 / −1.74 / −1.72 | 0.00 / 0.01 / 0.01 | 0.00 / 0.00 / 0.00 |
| 600 | −1.74 / −1.74 / −1.73 | 0.00 / 0.00 / 0.00 | 0.00 / 0.00 / 0.00 |
| 520 | −1.74 / −1.74 / −1.74 | 0.00 / 0.00 / 0.00 | 0.00 / 0.00 / 0.00 |
| 450 | −1.74 / −1.74 / −1.74 | 0.00 / 0.00 / 0.00 | 0.00 / 0.00 / 0.00 |
| 390 | −1.74 / −1.74 / −1.74 | 0.00 / 0.00 / 0.00 | 0.00 / 0.00 / 0.00 |
| 340 | −1.74 / −1.74 / −1.74 | 0.00 / 0.00 / 0.00 | 0.00 / 0.00 / 0.00 |
| 300 | −1.74 / −1.74 / −1.74 | 0.00 / 0.00 / 0.00 | 0.00 / 0.00 / 0.00 |
| 260 | −1.74 / −1.74 / −1.74 | 0.00 / 0.00 / 0.00 | 0.00 / 0.00 / 0.00 |
| 225 | −1.74 / −1.74 / −1.74 | 0.00 / 0.00 / 0.00 | 0.00 / 0.00 / 0.00 |
| 195 | −1.74 / −1.74 / −1.74 | 0.00 / 0.00 / 0.00 | 0.00 / 0.00 / 0.00 |
| 170 | −1.74 / −1.74 / −1.74 | 0.00 / 0.00 / 0.00 | 0.00 / 0.00 / 0.00 |
| 145 | −1.74 / −1.74 / −1.74 | 0.00 / 0.00 / 0.00 | 0.00 / 0.00 / 0.00 |
| 125 | −1.74 / −1.74 / −1.74 | 0.00 / 0.00 / 0.00 | 0.00 / 0.00 / 0.00 |
| 105 | −1.74 / −1.74 / −1.74 | 0.00 / 0.00 / 0.00 | 0.00 / 0.00 / 0.00 |
| 90 | −1.74 / −1.74 / −1.74 | 0.00 / 0.00 / 0.00 | 0.00 / 0.00 / 0.00 |
| 75 | −1.74 / −1.74 / −1.74 | 0.00 / 0.00 / 0.00 | 0.00 / 0.00 / 0.00 |
| 62 | −1.74 / −1.74 / −1.74 | 0.00 / 0.00 / 0.00 | 0.00 / 0.00 / 0.00 |
| 50 | −1.74 / −1.74 / −1.74 | 0.00 / 0.00 / 0.00 | 0.00 / 0.00 / 0.00 |
| 40 | −1.74 / −1.74 / −1.74 | 0.00 / 0.00 / 0.00 | 0.00 / 0.00 / 0.00 |
